# Adsorption in HSE06 for S1: Ba2AuF7

Its self-consistent runs, the preliminary ones and those for corrections included. Energies and band edges depend on the cutoff and k-points, and different programs and functionals share no zero. A gap that is reported also takes in k-points off these meshes
| Program | Functional | Cutoff (eV) | Cell | Å³/atom | k-points | Energy (eV) | Band edges on its mesh (eV) | Pressure (GPa) | Largest force (eV/Å) |
| --- | --- | --- | --- | --- | --- | --- | --- | --- | --- |
| Our DFT code | r2scan+rvv10 | 500 | Ba4Au2F14 | 16.204 | 13 | −61521.89259 | 4.6826 6.9388 | −0.173 | 0.0650 |
| Our DFT code | r2scan+rvv10 | 500 | Ba4Au2F14 | 16.191 | 13 | −61521.89325 | 4.6965 6.9824 | 0.005 | 0.0027 |
| Our DFT code | r2scan+rvv10 | 500 | Ba4Au2F14 | 16.191 | 39 | −61521.89327 | 4.7005 6.9750 | 0.005 | 0.0027 |
| Our DFT code | r2scan+rvv10 | 500 | Au2F14Ba4 | 44.085 | 4 | −61520.06749 | −3.5252 −0.7238 | 0.263 | 0.0087 |
| Our DFT code | r2scan+rvv10 (spin) | 500 | Au2F14Ba4H1 | 41.986 | 4 | −61536.69096 | −2.3246 −1.1422 | −0.032 | 0.3119 |
| Our DFT code | r2scan+rvv10 (spin) | 500 | Au2F14Ba4H1 | 41.986 | 4 | −61536.66839 | −2.1818 −1.0273 | −0.057 | 0.2680 |
| Our DFT code | r2scan+rvv10 (spin) | 500 | Au2F14Ba4H1 | 41.986 | 4 | −61536.02100 |  | 0.470 | 0.4226 |
| Our DFT code | r2scan+rvv10 (spin) | 500 | Au2F14Ba4H1 | 41.986 | 4 | −61536.06411 | −2.4869 −1.2327 | 0.049 | 0.2889 |
| Our DFT code | r2scan+rvv10 (spin) | 500 | Au2F14Ba4H1 | 41.986 | 5 | −61536.70741 | −2.2380 −1.0109 | 0.073 | 0.1678 |
| Our DFT code | r2scan+rvv10 (spin) | 500 | Au2F14Ba4H1 | 41.986 | 5 | −61536.70782 | −2.2177 −0.9934 | 0.071 | 0.1738 |
| Our DFT code | r2scan+rvv10 (spin) | 500 | Au2F14Ba4H1 | 41.986 | 5 | −61536.35302 | −2.7385 −1.3456 | 0.177 | 0.2782 |
| Our DFT code | r2scan+rvv10 (spin) | 500 | Au2F14Ba4H1 | 41.986 | 5 | −61536.35321 | −2.7515 −1.3593 | 0.176 | 0.2753 |
| Our DFT code | r2scan+rvv10 (spin) | 500 | Au2F14Ba4H1 | 41.986 | 5 | −61536.46186 | −2.3540 −1.0847 | 0.351 | 0.2642 |
| Our DFT code | r2scan+rvv10 (spin) | 500 | Au2F14Ba4H1 | 41.986 | 11 | −61536.70808 | −2.2177 −1.0606 | 0.071 | 0.1739 |
| Our DFT code | r2scan+rvv10 | 500 | Au2F14Ba4 | 44.085 | 9 | −61520.06526 | −3.5212 −0.7939 | 0.264 | 0.0084 |
| Our DFT code | r2scan+rvv10 | 500 | Au2F14Ba4 | 44.085 | 5 | −61520.06500 | −3.5264 −0.7248 | 0.264 | 0.0189 |
| Our DFT code | r2scan+rvv10 | 500 | Au2F14Ba4 | 44.085 | 4 | −61520.06507 | −3.5250 −0.7236 | 0.264 | 0.0085 |
| Our DFT code | r2scan+rvv10 | 500 | H2 | 975.000 | 1 | −31.80139 | −10.7587 0.1264 | 0.000 | 0.0089 |
| Our DFT code | hse06+d4 (spin) | 420 | Au2F14Ba4H1 | 41.986 | 4 | −61470.69479 |  |  | 0.3361 |
| Our DFT code | r2scan+rvv10 (spin) | 500 | Au2F14Ba4H1 | 41.986 | 4 | −61536.70713 |  |  | 0.1737 |
| Our DFT code | r2scan+rvv10 (spin) | 500 | Au2F14Ba4H1 | 41.986 | 11 | −61536.70808 |  |  | 0.1738 |
| Our DFT code | r2scan+rvv10 | 500 | Au2F14Ba4 | 44.085 | 4 | −61520.06445 | −3.5212 −0.7438 |  | 0.0084 |
| Our DFT code | r2scan+rvv10 | 500 | Au2F14Ba4 | 44.085 | 9 | −61520.06526 | −3.5211 −0.7939 |  | 0.0086 |
| Our DFT code | hse06+d4 | 420 | Au2F14Ba4 | 44.085 | 4 | −61453.79935 | −4.5388 −0.1692 |  | 0.3372 |
| Our DFT code | hse06+d4 | 420 | H2 | 975.000 | 1 | −31.79663 | −11.5705 −0.0797 |  | 0.1289 |
| Our DFT code | hse06+d4 | 420 | Au2F14Ba4 | 44.085 | 4 | −61453.81649 | −4.6029 −0.2131 |  | 0.3373 |
| Our DFT code | r2scan+rvv10 | 500 | Au2F14Ba4 | 44.085 | 4 | −61520.05500 | −3.5841 −0.7865 |  | 0.2724 |
| Our DFT code | r2scan+rvv10 | 500 | Au2F14Ba4 | 44.085 | 9 | −61520.05581 | −3.5840 −0.8365 |  | 0.2723 |
| Our DFT code | hse06+d4 (spin) | 420 | Au2F14Ba4H1 | 41.986 | 4 | −61470.72077 |  |  | 0.3362 |
| Our DFT code | r2scan+rvv10 (spin) | 500 | Au2F14Ba4H1 | 41.986 | 4 | −61536.67487 | −2.1181 −0.7085 |  | 0.2677 |
| Our DFT code | r2scan+rvv10 (spin) | 500 | Au2F14Ba4H1 | 41.986 | 11 | −61536.67580 | −2.1181 −0.7584 |  | 0.2682 |
